# The filling of voids for F1-1: Ti2Si3Se9O

Its self-consistent runs, the preliminary ones and those for corrections included. Energies and band edges depend on the cutoff and k-points, and different programs and functionals share no zero
| Program | Functional | Cutoff (eV) | Cell | Å³/atom | k-points | Energy (eV) | Pressure (GPa) | Largest force (eV/Å) |
| --- | --- | --- | --- | --- | --- | --- | --- | --- |
| VASP | r2scan+rvv10 (spin) | 500 | Ti4Si6O2Se18 | 23.927 | 6 | −408.18602 |  | 0.0645 |
| VASP | r2scan+rvv10 | 600 | Ti4Si6O2Se18 | 23.827 | 9 | −408.29690 | −0.024 | 0.0155 |
| VASP | r2scan+rvv10 (spin) | 500 | Ti4Si6O2Se18Li1 | 23.482 | 6 | −413.87905 |  | 0.3915 |
| VASP | r2scan+rvv10 (spin) | 600 | Ti4Si6O2Se18Li1 | 23.448 | 9 | −414.01548 | 0.000 | 0.0087 |
| VASP | r2scan+rvv10 (spin) | 500 | Ti4Si6O2Se18Li1 | 23.235 | 6 | −413.94052 |  | 0.3829 |
| VASP | r2scan+rvv10 (spin) | 600 | Ti4Si6O2Se18Li1 | 23.265 | 9 | −414.09416 | 0.007 | 0.0156 |
| VASP | r2scan+rvv10 (spin) | 500 | Ti4Si6O2Se18Li1 | 23.265 | 6 | −413.99212 |  | 0.0753 |
| VASP | r2scan+rvv10 (spin) | 600 | Ti4Si6O2Se18Li1 | 23.262 | 14 | −414.08955 | 0.014 | 0.0107 |
| VASP | r2scan+rvv10 | 500 | Ti4Si6O2Se18Li1 | 23.262 | 14 | −413.92144 |  | 0.2942 |
| VASP | r2scan+rvv10 (spin) | 500 | Ti4Si6O2Se18Li1 | 23.262 | 14 | −414.02720 |  | 0.0185 |
| VASP | r2scan+rvv10 (spin) | 500 | Ti4Si6O2Se18Li1 | 23.262 | 14 | −414.02722 |  | 0.0185 |
| VASP | r2scan+rvv10 (spin) | 600 | Ti4Si6O2Se18Li1 | 23.262 | 32 | −414.09153 | 0.041 | 0.0186 |
| VASP | r2scan+rvv10 | 600 | Ti4Si6O2Se18Li1 | 23.223 | 14 | −413.99777 | 0.009 | 0.0165 |
| VASP | r2scan+rvv10 | 600 | Ti4Si6O2Se18Li1 | 23.223 | 32 | −413.99169 | 0.024 | 0.0142 |
| VASP | r2scan+rvv10 (spin) | 500 | Si3O6 | 12.652 | 13 | −88.07432 |  | 0.0494 |
| VASP | r2scan+rvv10 | 600 | Si3O6 | 12.206 | 7 | −88.09408 | −0.076 | 0.0245 |
| VASP | r2scan+rvv10 | 600 | Si3O6 | 12.206 | 27 | −88.09413 | −0.072 | 0.0242 |
| VASP | r2scan+rvv10 (spin) | 500 | Si4Se8 | 28.550 | 8 | −154.07810 |  | 0.0555 |
| VASP | r2scan+rvv10 | 600 | Si4Se8 | 26.766 | 6 | −154.13679 | 0.024 | 0.0062 |
| VASP | r2scan+rvv10 | 600 | Si4Se8 | 26.777 | 6 | −154.13683 | −0.001 | 0.0019 |
| VASP | r2scan+rvv10 | 600 | Si4Se8 | 26.777 | 24 | −154.15522 | 0.007 | 0.0140 |
| VASP | r2scan+rvv10 (spin) | 500 | Li1Ti4Se8 | 22.467 | 8 | −194.43949 |  | 0.0911 |
| VASP | r2scan+rvv10 (spin) | 600 | Li1Ti4Se8 | 21.389 | 10 | −194.54423 | −0.013 | 0.0143 |
| VASP | r2scan+rvv10 | 500 | Li1Ti4Se8 | 21.389 | 33 | −194.54405 |  | 0.0229 |
| VASP | r2scan+rvv10 (spin) | 500 | Li1Ti4Se8 | 21.389 | 33 | −194.54405 |  | 0.0237 |
| VASP | r2scan+rvv10 (spin) | 500 | Li1Ti4Se8 | 21.389 | 33 | −194.54405 |  | 0.0236 |
| VASP | r2scan+rvv10 (spin) | 500 | Li1Ti4Se8 | 21.389 | 33 | −194.54404 |  | 0.0234 |
| VASP | r2scan+rvv10 (spin) | 500 | Li1Ti4Se8 | 21.389 | 51 | −194.54354 |  | 0.0243 |
| VASP | r2scan+rvv10 (spin) | 600 | Li1Ti4Se8 | 21.389 | 55 | −194.59477 | −0.127 | 0.0255 |
| VASP | r2scan+rvv10 (spin) | 600 | Li1Ti4Se8 | 21.389 | 55 | −194.59477 | −0.123 | 0.0255 |
| VASP | r2scan+rvv10 (spin) | 500 | Si2Se4 | 31.674 | 8 | −76.92326 |  | 0.0597 |
| VASP | r2scan+rvv10 | 600 | Si2Se4 | 28.003 | 8 | −76.99636 | 0.027 | 0.0018 |
| VASP | r2scan+rvv10 | 600 | Si2Se4 | 28.027 | 8 | −76.99661 | 0.007 | 0.0023 |
| VASP | r2scan+rvv10 | 600 | Si2Se4 | 28.027 | 27 | −76.99295 | 0.039 | 0.0080 |
| VASP | r2scan+rvv10 (spin) | 600 | Ti4Si6O2Se18Li1 | 23.262 | 32 | −414.09152 | 0.046 | 0.0185 |
